# A pull to the peak of the stress for F1-1: CsRbTlCoCl6

Its self-consistent runs, the preliminary ones and those for corrections included. Energies and band edges depend on the program, functional, cutoff and k-points. A gap that is reported also takes in k-points off these meshes
| Program | Functional | Cutoff (eV) | Cell | Å³/atom | k-points | Energy (eV) | Band edges on its mesh (eV) | Pressure (GPa) | Largest force (eV/Å) |
| --- | --- | --- | --- | --- | --- | --- | --- | --- | --- |
| Our DFT code | r2scan+rvv10 (spin) | 500 | Cs4Rb4Tl4Co4Cl24 | 29.682 | 7 | −128235.52864 | 3.4946 4.7557 | 0.011 | 0.0326 |
| Our DFT code | r2scan+rvv10 (spin) | 500 | Cs4Rb4Tl4Co4Cl24 | 29.655 | 7 | −128235.53154 | 3.4938 4.7776 | −0.000 | 0.0013 |
| Our DFT code | r2scan+rvv10 (spin) | 500 | Cs4Rb4Tl4Co4Cl24 | 29.655 | 19 | −128235.53160 | 3.4997 4.7776 | −0.000 | 0.0013 |
| Our DFT code | r2scan+rvv10 (spin) | 500 | Cs4Rb4Tl4Co4Cl24 | 29.784 | 10 | −128235.52289 | 3.4581 4.7569 | −0.086 | 0.0017 |
| Our DFT code | r2scan+rvv10 (spin) | 500 | Cs4Rb4Tl4Co4Cl24 | 30.082 | 10 | −128235.51306 | 3.3654 4.6557 | −0.229 | 0.0025 |
| Our DFT code | r2scan+rvv10 (spin) | 500 | Cs4Rb4Tl4Co4Cl24 | 30.082 | 10 | −128235.51281 | 3.3655 4.6707 | −0.250 | 0.0020 |
| Our DFT code | r2scan+rvv10 (spin) | 500 | Cs4Rb4Tl4Co4Cl24 | 29.782 | 10 | −128235.51443 | 3.4583 4.7583 | −0.094 | 0.0004 |
| Our DFT code | r2scan+rvv10 (spin) | 500 | Cs4Rb4Tl4Co4Cl24 | 29.782 | 10 | −128235.51673 | 3.4569 4.7571 | −0.087 | 0.0018 |
| Our DFT code | r2scan+rvv10 (spin) | 500 | Cs4Rb4Tl4Co4Cl24 | 29.782 | 10 | −128235.51937 | 3.4655 4.7536 | −0.096 | 0.0014 |
| Our DFT code | r2scan+rvv10 (spin) | 500 | Cs4Rb4Tl4Co4Cl24 | 29.765 | 10 | −128235.52382 | 3.4612 4.7673 | −0.072 | 0.0015 |
| Our DFT code | r2scan+rvv10 (spin) | 500 | Cs4Rb4Tl4Co4Cl24 | 29.768 | 10 | −128235.52389 | 3.4591 4.7666 | −0.073 | 0.0016 |
| Our DFT code | r2scan+rvv10 (spin) | 500 | Cs4Rb4Tl4Co4Cl24 | 30.078 | 10 | −128235.39678 | 3.3564 4.7244 | −0.224 | 0.0008 |
| Our DFT code | r2scan+rvv10 (spin) | 500 | Cs4Rb4Tl4Co4Cl24 | 30.095 | 10 | −128235.40427 | 3.3759 4.7139 | −0.274 | 0.0017 |
| Our DFT code | r2scan+rvv10 (spin) | 500 | Cs4Rb4Tl4Co4Cl24 | 30.139 | 10 | −128235.40672 | 3.3544 4.7024 | −0.283 | 0.0013 |
| Our DFT code | r2scan+rvv10 (spin) | 500 | Cs4Rb4Tl4Co4Cl24 | 30.129 | 10 | −128235.40677 | 3.3561 4.7064 | −0.277 | 0.0012 |
| Our DFT code | r2scan+rvv10 (spin) | 500 | Cs4Rb4Tl4Co4Cl24 | 30.568 | 10 | −128235.08133 | 3.2410 4.6326 | −0.410 | 0.0005 |
| Our DFT code | r2scan+rvv10 (spin) | 500 | Cs4Rb4Tl4Co4Cl24 | 30.643 | 10 | −128235.08465 | 3.2273 4.6099 | −0.464 | 0.0016 |
| Our DFT code | r2scan+rvv10 (spin) | 500 | Cs4Rb4Tl4Co4Cl24 | 30.632 | 10 | −128235.08483 | 3.2292 4.6120 | −0.458 | 0.0019 |
| Our DFT code | r2scan+rvv10 (spin) | 500 | Cs4Rb4Tl4Co4Cl24 | 31.086 | 10 | −128234.67284 | 3.1215 4.5216 | −0.501 | 0.0015 |
| Our DFT code | r2scan+rvv10 (spin) | 500 | Cs4Rb4Tl4Co4Cl24 | 31.121 | 10 | −128234.67477 | 3.1097 4.5037 | −0.503 | 0.0012 |
| Our DFT code | r2scan+rvv10 (spin) | 500 | Cs4Rb4Tl4Co4Cl24 | 31.124 | 10 | −128234.67507 | 3.1097 4.5011 | −0.505 | 0.0024 |
| Our DFT code | r2scan+rvv10 (spin) | 500 | Cs4Rb4Tl4Co4Cl24 | 31.567 | 10 | −128234.27387 | 3.0071 4.3833 | −0.465 | 0.0014 |
| Our DFT code | r2scan+rvv10 (spin) | 500 | Cs4Rb4Tl4Co4Cl24 | 31.589 | 10 | −128234.27878 | 2.9978 4.3637 | −0.451 | 0.0017 |
| Our DFT code | r2scan+rvv10 (spin) | 500 | Cs4Rb4Tl4Co4Cl24 | 31.592 | 10 | −128234.27934 | 2.9971 4.3597 | −0.450 | 0.0018 |
| Our DFT code | r2scan+rvv10 (spin) | 500 | Cs4Rb4Tl4Co4Cl24 | 30.884 | 10 | −128234.88414 | 3.1675 4.5581 | −0.498 | 0.0016 |
| Our DFT code | r2scan+rvv10 (spin) | 500 | Cs4Rb4Tl4Co4Cl24 | 31.365 | 10 | −128234.47018 | 3.0519 4.4299 | −0.482 | 0.0018 |
| Our DFT code | r2scan+rvv10 (spin) | 500 | Cs4Rb4Tl4Co4Cl24 | 31.246 | 10 | −128234.57128 | 3.0807 4.4661 | −0.495 | 0.0012 |
